# More states and competing phases in DFT: Mg3TeI10

DFT here is VASP in r²SCAN+rVV10.

S21, as DFT relaxed it:
P1; a 11.100, b 14.517, c 15.187, α 71.3, β 68.6, γ 71.0
Mg 0.385 0.816 0.328
Mg 0.122 0.571 0.505
Mg 0.916 0.881 0.505
Mg 0.520 0.971 0.505
Mg 0.309 0.527 0.001
Mg 0.715 0.682 0.504
Mg 0.316 0.275 0.500
Mg 0.107 0.074 0.506
Mg 0.915 0.377 0.501
Mg 0.509 0.475 0.504
Mg 0.310 0.035 0.996
Mg 0.714 0.177 0.501
Te 0.088 0.337 0.997
Te 0.544 0.223 0.998
Te 0.092 0.835 0.997
Te 0.551 0.713 0.993
I 0.066 0.884 0.618
I 0.150 0.770 0.368
I 0.864 0.271 0.122
I 0.966 0.570 0.383
I 0.674 0.073 0.121
I 0.465 0.369 0.121
I 0.264 0.160 0.124
I 0.563 0.089 0.878
I 0.768 0.875 0.379
I 0.065 0.466 0.123
I 0.164 0.192 0.873
I 0.967 0.490 0.870
I 0.274 0.583 0.612
I 0.768 0.289 0.871
I 0.368 0.401 0.871
I 0.875 0.681 0.620
I 0.667 0.485 0.618
I 0.367 0.989 0.370
I 0.594 0.664 0.364
I 0.475 0.784 0.615
I 0.066 0.378 0.623
I 0.160 0.270 0.382
I 0.870 0.769 0.125
I 0.963 0.074 0.378
I 0.675 0.563 0.119
I 0.474 0.871 0.123
I 0.270 0.655 0.124
I 0.567 0.591 0.873
I 0.761 0.372 0.381
I 0.071 0.968 0.119
I 0.170 0.690 0.874
I 0.966 0.985 0.872
I 0.269 0.081 0.619
I 0.772 0.785 0.872
I 0.371 0.900 0.873
I 0.863 0.183 0.622
I 0.667 0.984 0.622
I 0.365 0.468 0.378
I 0.565 0.171 0.380
I 0.467 0.280 0.621
Mg has 4 or 6 I at 2.70–3.09 Å; Te has 6 I at 2.76–3.27 Å.

The relaxation of S21 on the coarser k-mesh, printed by the script:
step    energy/eV  volume/Å³  force/(eV/Å)  pressure/GPa  cycles
   1  -1168.26438   2038.179        0.2916         0.817      10
   2  -1168.33947   2078.966        0.2883         0.484      11
   3  -1168.41357   2095.966        0.0425         0.005      10
   4  -1168.41434   2097.261        0.0146         -0.01      11

VASP's OSZICAR for S21, on the final 3×2×2 k-mesh:
       N       E                     dE             d eps       ncg     rms          rms(c)
DAV:   1    -0.116891897370E+04   -0.11689E+04   -0.12180E+01  3840   0.764E+00    0.796E+00
DAV:   2    -0.116854458271E+04    0.37439E+00   -0.12097E+00  4020   0.211E+00    0.961E+00
DAV:   3    -0.116853970836E+04    0.48744E-02   -0.14451E-01  4470   0.573E-01    0.775E+00
DAV:   4    -0.116848658913E+04    0.53119E-01   -0.90634E-02  4010   0.608E-01    0.254E+00
DAV:   5    -0.116848829943E+04   -0.17103E-02   -0.54666E-02  4370   0.343E-01    0.961E-01
DAV:   6    -0.116848798915E+04    0.31028E-03   -0.23741E-03  4380   0.835E-02    0.767E-01
DAV:   7    -0.116848759491E+04    0.39424E-03   -0.76995E-04  4230   0.512E-02    0.447E-01
DAV:   8    -0.116848752711E+04    0.67806E-04   -0.16619E-03  4260   0.784E-02    0.264E-01
DAV:   9    -0.116848748676E+04    0.40352E-04   -0.63631E-04  4030   0.468E-02    0.139E-01
DAV:  10    -0.116848749165E+04   -0.48906E-05   -0.88370E-05  4100   0.136E-02
   1 F= -.11684875E+04 E0= -.11684875E+04  d E =-.948253E-11

S23, as DFT relaxed it:
P1; a 11.104, b 14.538, c 15.568, α 103.6, β 107.7, γ 109.1
Mg 0.292 0.861 0.656
Mg 0.389 0.591 0.493
Mg 0.597 0.902 0.495
Mg 0.992 0.993 0.495
Mg 0.502 0.335 0.003
Mg 0.795 0.702 0.495
Mg 0.201 0.297 0.499
Mg 0.405 0.097 0.494
Mg 0.603 0.399 0.498
Mg 0.003 0.495 0.493
Mg 0.501 0.828 0.001
Mg 0.802 0.199 0.500
Te 0.735 0.146 0.003
Te 0.269 0.028 0.002
Te 0.730 0.640 0.004
Te 0.275 0.527 0.003
I 0.334 0.888 0.385
I 0.498 0.814 0.631
I 0.835 0.061 0.878
I 0.668 0.612 0.616
I 0.018 0.856 0.878
I 0.227 0.154 0.880
I 0.421 0.939 0.868
I 0.375 0.915 0.121
I 0.870 0.917 0.622
I 0.632 0.256 0.881
I 0.770 0.013 0.120
I 0.979 0.316 0.132
I 0.129 0.581 0.382
I 0.176 0.113 0.130
I 0.576 0.225 0.127
I 0.524 0.685 0.380
I 0.731 0.486 0.380
I 0.281 0.036 0.632
I 0.058 0.703 0.632
I 0.931 0.787 0.388
I 0.328 0.379 0.376
I 0.474 0.313 0.617
I 0.830 0.556 0.877
I 0.677 0.118 0.622
I 0.025 0.354 0.877
I 0.229 0.650 0.878
I 0.425 0.440 0.874
I 0.377 0.417 0.126
I 0.874 0.414 0.619
I 0.626 0.750 0.878
I 0.774 0.516 0.127
I 0.979 0.811 0.131
I 0.129 0.082 0.379
I 0.176 0.613 0.128
I 0.578 0.726 0.130
I 0.533 0.186 0.378
I 0.728 0.986 0.378
I 0.273 0.511 0.619
I 0.072 0.212 0.618
I 0.928 0.280 0.378
Mg has 4 or 6 I at 2.70–3.04 Å; Te has 5 or 6 I at 2.73–3.26 Å.

The relaxation of S23 on the coarser k-mesh, printed by the script:
step    energy/eV  volume/Å³  force/(eV/Å)  pressure/GPa  cycles
   1  -1168.19596   2041.384        0.2371         0.809      11
   2  -1168.26475   2079.725        0.2385         0.508      11
   3  -1168.33756   2099.492        0.0473        -0.015      10
   4   -1168.3389   2099.463        0.0403        -0.012      10
   5  -1168.33994   2099.305         0.005        -0.003      10

VASP's OSZICAR for S23, on the final 3×2×2 k-mesh:
       N       E                     dE             d eps       ncg     rms          rms(c)
DAV:   1    -0.116885626561E+04   -0.11689E+04   -0.12211E+01  3810   0.766E+00    0.791E+00
DAV:   2    -0.116847694587E+04    0.37932E+00   -0.12593E+00  3990   0.215E+00    0.975E+00
DAV:   3    -0.116847281514E+04    0.41307E-02   -0.14647E-01  4480   0.577E-01    0.788E+00
DAV:   4    -0.116841759085E+04    0.55224E-01   -0.91437E-02  4200   0.615E-01    0.280E+00
DAV:   5    -0.116841909784E+04   -0.15070E-02   -0.60636E-02  4360   0.362E-01    0.107E+00
DAV:   6    -0.116841877578E+04    0.32205E-03   -0.28516E-03  4360   0.903E-02    0.853E-01
DAV:   7    -0.116841834656E+04    0.42922E-03   -0.75730E-04  4090   0.498E-02    0.548E-01
DAV:   8    -0.116841821613E+04    0.13043E-03   -0.19021E-03  4200   0.849E-02    0.279E-01
DAV:   9    -0.116841819154E+04    0.24591E-04   -0.74821E-04  4010   0.486E-02    0.168E-01
DAV:  10    -0.116841819268E+04   -0.11391E-05   -0.88161E-05  4180   0.138E-02
   1 F= -.11684182E+04 E0= -.11684182E+04  d E =-.400734E-20

S25, as DFT relaxed it:
P1; a 7.201, b 11.055, c 27.898, α 93.3, β 92.4, γ 109.0
Mg 0.400 0.549 0.752
Mg 0.800 0.349 0.752
Mg 0.200 0.148 0.751
Mg 0.000 0.749 0.751
Mg 0.999 0.999 0.000
Mg 0.597 0.948 0.751
Mg 0.399 0.049 0.249
Mg 0.800 0.849 0.249
Mg 0.199 0.649 0.249
Mg 0.997 0.248 0.248
Mg 0.598 0.448 0.248
Mg 0.623 0.751 0.500
Te 0.378 0.259 0.500
Te 0.612 0.226 0.000
Te 0.004 0.512 0.500
Te 0.386 0.772 0.000
I 0.451 0.337 0.692
I 0.151 0.361 0.812
I 0.124 0.584 0.938
I 0.547 0.159 0.811
I 0.526 0.389 0.938
I 0.919 0.185 0.939
I 0.300 0.986 0.937
I 0.290 0.715 0.559
I 0.947 0.961 0.811
I 0.720 0.787 0.939
I 0.093 0.315 0.566
I 0.513 0.101 0.555
I 0.050 0.536 0.692
I 0.837 0.918 0.573
I 0.693 0.525 0.563
I 0.851 0.139 0.692
I 0.250 0.936 0.690
I 0.751 0.561 0.812
I 0.348 0.762 0.811
I 0.648 0.734 0.692
I 0.450 0.837 0.190
I 0.147 0.861 0.309
I 0.075 0.077 0.447
I 0.548 0.658 0.307
I 0.562 0.890 0.428
I 0.910 0.691 0.441
I 0.317 0.500 0.437
I 0.278 0.210 0.061
I 0.948 0.461 0.308
I 0.706 0.288 0.434
I 0.080 0.812 0.061
I 0.472 0.609 0.063
I 0.051 0.036 0.189
I 0.874 0.414 0.063
I 0.698 0.012 0.064
I 0.850 0.637 0.188
I 0.247 0.436 0.188
I 0.751 0.063 0.308
I 0.347 0.262 0.308
I 0.648 0.236 0.189
Mg has 4 or 6 I at 2.71–2.95 Å; Te has 4 or 6 I at 2.75–3.24 Å.

The relaxation of S25 on the coarser k-mesh, printed by the script:
step    energy/eV  volume/Å³  force/(eV/Å)  pressure/GPa  cycles
   1  -1168.27863   2029.257        0.2636         0.823       9
   2   -1168.3494   2065.866        0.2632         0.543       9
   3  -1168.42405   2090.479         0.051        -0.009      10
   4  -1168.42586   2091.785         0.038        -0.024       9

VASP's OSZICAR for S25, on the final 4×3×1 k-mesh:
       N       E                     dE             d eps       ncg     rms          rms(c)
DAV:   1    -0.116851847031E+04   -0.11685E+04   -0.11077E+01  3228   0.727E+00    0.836E+00
DAV:   2    -0.116848162845E+04    0.36842E-01   -0.47667E-01  3636   0.128E+00    0.756E+00
DAV:   3    -0.116847543464E+04    0.61938E-02   -0.54195E-02  3768   0.362E-01    0.488E+00
DAV:   4    -0.116846717394E+04    0.82607E-02   -0.24592E-02  3672   0.313E-01    0.341E-01
DAV:   5    -0.116846733294E+04   -0.15900E-03   -0.27345E-03  3756   0.912E-02    0.222E-01
DAV:   6    -0.116846732391E+04    0.90352E-05   -0.20754E-04  3912   0.239E-02    0.202E-01
DAV:   7    -0.116846731770E+04    0.62070E-05   -0.34776E-05  2760   0.163E-02
   1 F= -.11684673E+04 E0= -.11684673E+04  d E =-.316660E-11

S26, as DFT relaxed it:
P1; a 7.249, b 15.516, c 21.141, α 70.1, β 90.0, γ 80.9
Mg 0.274 0.999 0.448
Mg 0.773 0.999 0.347
Mg 0.273 0.000 0.248
Mg 0.271 0.001 0.048
Mg 0.272 0.500 0.248
Mg 0.773 0.001 0.149
Mg 0.772 0.001 0.948
Mg 0.271 0.000 0.847
Mg 0.773 0.000 0.748
Mg 0.774 0.000 0.549
Mg 0.772 0.500 0.748
Mg 0.275 0.001 0.650
Te 0.759 0.519 0.138
Te 0.785 0.481 0.358
Te 0.272 0.520 0.638
Te 0.272 0.481 0.858
I 0.400 0.115 0.320
I 0.645 0.885 0.477
I 0.901 0.567 0.443
I 0.147 0.884 0.375
I 0.411 0.596 0.335
I 0.924 0.629 0.236
I 0.387 0.637 0.130
I 0.133 0.405 0.162
I 0.646 0.883 0.277
I 0.864 0.672 0.034
I 0.680 0.329 0.462
I 0.157 0.364 0.367
I 0.904 0.111 0.419
I 0.620 0.371 0.260
I 0.642 0.433 0.054
I 0.899 0.117 0.219
I 0.398 0.116 0.121
I 0.642 0.889 0.078
I 0.145 0.885 0.177
I 0.901 0.115 0.020
I 0.899 0.116 0.819
I 0.144 0.886 0.976
I 0.097 0.566 0.943
I 0.645 0.885 0.875
I 0.033 0.629 0.736
I 0.568 0.596 0.834
I 0.565 0.637 0.630
I 0.447 0.434 0.553
I 0.146 0.883 0.778
I 0.063 0.672 0.534
I 0.979 0.364 0.867
I 0.481 0.328 0.962
I 0.398 0.112 0.918
I 0.512 0.371 0.760
I 0.976 0.405 0.662
I 0.400 0.117 0.719
I 0.901 0.115 0.621
I 0.147 0.888 0.578
I 0.646 0.884 0.677
I 0.402 0.115 0.520
Mg has 6 I at 2.90–2.98 Å; Te has 5 I at 2.77–3.11 Å.

The relaxation of S26 on the coarser k-mesh, printed by the script:
step    energy/eV  volume/Å³  force/(eV/Å)  pressure/GPa  cycles
   1   -1168.1673    2142.69        0.2751         0.784      13
   2  -1168.22463   2177.415        0.2641         0.564      11
   3  -1168.32121   2202.213        0.0432          0.02      10
   4  -1168.32417   2203.323        0.0122        -0.008       9

VASP's OSZICAR for S26, on the final 3×2×2 k-mesh:
       N       E                     dE             d eps       ncg     rms          rms(c)
DAV:   1    -0.116878775330E+04   -0.11688E+04   -0.12207E+01  3756   0.778E+00    0.827E+00
DAV:   2    -0.116848508444E+04    0.30267E+00   -0.13657E+00  4008   0.224E+00    0.858E+00
DAV:   3    -0.116845415219E+04    0.30932E-01   -0.16645E-01  4416   0.651E-01    0.672E+00
DAV:   4    -0.116840266417E+04    0.51488E-01   -0.11611E-01  4188   0.691E-01    0.123E+00
DAV:   5    -0.116840697462E+04   -0.43104E-02   -0.61129E-02  4260   0.361E-01    0.890E-01
DAV:   6    -0.116840670595E+04    0.26868E-03   -0.25830E-03  4440   0.845E-02    0.839E-01
DAV:   7    -0.116840615297E+04    0.55298E-03   -0.78324E-04  4068   0.558E-02    0.376E-01
DAV:   8    -0.116840608305E+04    0.69925E-04   -0.20854E-03  4176   0.766E-02    0.282E-01
DAV:   9    -0.116840602833E+04    0.54720E-04   -0.44095E-04  3960   0.416E-02    0.166E-01
DAV:  10    -0.116840602892E+04   -0.59653E-06   -0.88693E-05  3972   0.131E-02
   1 F= -.11684060E+04 E0= -.11684060E+04  d E =-.634632E-16

S29, as DFT relaxed it:
P1; a 7.219, b 13.964, c 20.978, α 98.9, β 90.0, γ 94.4
Mg 0.126 0.250 0.157
Mg 0.626 0.249 0.849
Mg 0.627 0.249 0.053
Mg 0.126 0.249 0.955
Mg 0.626 0.248 0.465
Mg 0.127 0.249 0.760
Mg 0.872 0.749 0.805
Mg 0.368 0.748 0.500
Mg 0.372 0.750 0.701
Mg 0.871 0.749 0.606
Mg 0.373 0.749 0.112
Mg 0.871 0.748 0.412
Te 0.128 0.248 0.561
Te 0.628 0.250 0.265
Te 0.872 0.749 0.211
Te 0.374 0.748 0.912
I 0.560 0.876 0.217
I 0.184 0.622 0.191
I 0.678 0.626 0.097
I 0.071 0.872 0.123
I 0.826 0.373 0.775
I 0.430 0.127 0.749
I 0.945 0.127 0.243
I 0.311 0.374 0.268
I 0.804 0.375 0.372
I 0.455 0.123 0.346
I 0.941 0.127 0.647
I 0.314 0.371 0.672
I 0.440 0.129 0.947
I 0.815 0.371 0.972
I 0.312 0.369 0.071
I 0.940 0.128 0.046
I 0.816 0.373 0.169
I 0.436 0.125 0.143
I 0.935 0.127 0.848
I 0.316 0.371 0.873
I 0.817 0.377 0.567
I 0.435 0.119 0.541
I 0.929 0.126 0.448
I 0.324 0.370 0.473
I 0.566 0.869 0.423
I 0.171 0.624 0.399
I 0.688 0.624 0.891
I 0.056 0.872 0.917
I 0.553 0.872 0.021
I 0.196 0.625 0.996
I 0.687 0.627 0.296
I 0.056 0.872 0.322
I 0.185 0.628 0.596
I 0.560 0.871 0.621
I 0.057 0.869 0.720
I 0.685 0.629 0.695
I 0.561 0.874 0.819
I 0.184 0.624 0.793
I 0.680 0.626 0.497
I 0.060 0.870 0.522
Mg has 6 I at 2.80–3.12 Å; Te has 6 I at 2.85–3.12 Å.

The relaxation of S29 on the coarser k-mesh, printed by the script:
step    energy/eV  volume/Å³  force/(eV/Å)  pressure/GPa  cycles
   1  -1168.45237   2019.815        0.2342         0.883      14
   2  -1168.53902   2060.466        0.2392         0.543      11
   3  -1168.61401   2082.986        0.0133         0.001       9

VASP's OSZICAR for S29, on the final 3×2×1 k-mesh:
       N       E                     dE             d eps       ncg     rms          rms(c)
DAV:   1    -0.116923771908E+04   -0.11692E+04   -0.12505E+01  1875   0.798E+00    0.757E+00
DAV:   2    -0.116871373109E+04    0.52399E+00   -0.16892E+00  1920   0.261E+00    0.113E+01
DAV:   3    -0.116872658378E+04   -0.12853E-01   -0.18918E-01  2175   0.695E-01    0.940E+00
DAV:   4    -0.116867240899E+04    0.54175E-01   -0.57192E-02  2175   0.575E-01    0.482E+00
DAV:   5    -0.116866516376E+04    0.72452E-02   -0.89672E-02  2145   0.506E-01    0.173E+00
DAV:   6    -0.116866576565E+04   -0.60189E-03   -0.14165E-02  2085   0.192E-01    0.140E+00
DAV:   7    -0.116866558231E+04    0.18334E-03   -0.44744E-04  2145   0.423E-02    0.130E+00
DAV:   8    -0.116866455504E+04    0.10273E-02   -0.21857E-03  1980   0.922E-02    0.898E-01
DAV:   9    -0.116866490840E+04   -0.35336E-03   -0.35449E-03  2205   0.985E-02    0.874E-01
DAV:  10    -0.116866452465E+04    0.38375E-03   -0.12726E-03  1950   0.636E-02    0.509E-01
DAV:  11    -0.116866456611E+04   -0.41460E-04   -0.14395E-04  2025   0.216E-02    0.430E-01
DAV:  12    -0.116866451049E+04    0.55612E-04   -0.47186E-04  1935   0.384E-02    0.128E-01
DAV:  13    -0.116866452152E+04   -0.11024E-04   -0.14584E-04  2100   0.179E-02
   1 F= -.11686645E+04 E0= -.11686645E+04  d E =-.315745E-11

MgTeI6, as DFT relaxed it:
P-31c; a 7.279, b 7.279, c 13.587, α 90.0, β 90.0, γ 120.0
Mg 2a 0.000 0.000 0.250
Te 2d 0.667 0.333 0.250
I 12i 0.680 0.672 0.124
Mg has 6 I at 2.91 Å; Te has 6 I at 2.96 Å.

The relaxation of MgTeI6 on the coarser k-mesh, printed by the script:
step   energy/eV  volume/Å³  force/(eV/Å)  pressure/GPa  cycles
   1  -359.30223    600.216        0.1419         1.005      14
   2  -359.33606    612.297         0.145         0.675       8
   3  -359.36503    623.427        0.0049         0.016       9

VASP's OSZICAR for MgTeI6, on the final 4×4×2 k-mesh:
       N       E                     dE             d eps       ncg     rms          rms(c)
DAV:   1    -0.359542135998E+03   -0.35954E+03   -0.32108E+00  1216   0.727E+00    0.413E+00
DAV:   2    -0.359365971384E+03    0.17616E+00   -0.40488E-01  1240   0.232E+00    0.645E+00
DAV:   3    -0.359374730390E+03   -0.87590E-02   -0.52696E-02  1424   0.637E-01    0.540E+00
DAV:   4    -0.359366834534E+03    0.78959E-02   -0.11242E-02  1344   0.362E-01    0.270E+00
DAV:   5    -0.359365753113E+03    0.10814E-02   -0.63985E-03  1336   0.239E-01    0.101E+00
DAV:   6    -0.359365710030E+03    0.43083E-04   -0.63437E-04  1344   0.676E-02    0.816E-01
DAV:   7    -0.359365624161E+03    0.85868E-04   -0.54074E-05  1312   0.254E-02    0.718E-01
DAV:   8    -0.359365434621E+03    0.18954E-03   -0.76403E-04  1472   0.958E-02    0.302E-01
DAV:   9    -0.359365459639E+03   -0.25018E-04   -0.15136E-04  1256   0.392E-02    0.194E-01
DAV:  10    -0.359365482438E+03   -0.22799E-04   -0.28102E-05  1304   0.173E-02    0.110E-01
DAV:  11    -0.359365473128E+03    0.93099E-05   -0.55759E-06   880   0.922E-03    0.686E-02
DAV:  12    -0.359365466966E+03    0.61619E-05   -0.45175E-06   896   0.731E-03    0.298E-02
DAV:  13    -0.359365464180E+03    0.27868E-05   -0.29649E-06   728   0.544E-03
   1 F= -.35936546E+03 E0= -.35936546E+03  d E =-.741958E-15
